# A search for the first reaction for F1-34: BaSrMo3PbO9

Its self-consistent runs, the preliminary ones and those for corrections included. Energies and band edges depend on the cutoff and k-points, and different programs and functionals share no zero
| Program | Functional | Cutoff (eV) | Cell | Å³/atom | k-points | Energy (eV) | Pressure (GPa) | Largest force (eV/Å) |
| --- | --- | --- | --- | --- | --- | --- | --- | --- |
| VASP | r2scan+rvv10 (spin) | 500 | Ba2Mo2O8 | 16.756 | 8 | −187.63380 |  | 0.0390 |
| VASP | r2scan+rvv10 | 600 | Ba2Mo2O8 | 16.477 | 5 | −187.66086 | −0.050 | 0.0133 |
| VASP | r2scan+rvv10 | 600 | Ba2Mo2O8 | 16.477 | 24 | −187.66140 | −0.041 | 0.0127 |
| VASP | r2scan+rvv10 (spin) | 500 | Sr4Mo20O32 | 11.743 | 6 | −919.89858 |  | 0.4016 |
| VASP | r2scan+rvv10 | 600 | Sr4Mo20O32 | 11.549 | 6 | −920.15971 | 0.028 | 0.0379 |
| VASP | r2scan+rvv10 | 600 | Sr4Mo20O32 | 11.549 | 22 | −920.16149 | 0.002 | 0.0405 |
| VASP | r2scan+rvv10 (spin) | 500 | Sr4Mo20O32 | 11.549 | 9 | −920.11505 |  | 0.0566 |
| VASP | r2scan+rvv10 | 500 | Sr4Mo20O32 | 11.549 | 9 | −920.11506 |  | 0.0590 |
| VASP | r2scan+rvv10 | 600 | Sr4Mo20O32 | 11.549 | 14 | −920.16128 | 0.003 | 0.0406 |
| VASP | r2scan+rvv10 (spin) | 500 | Sr2Mo2O8 | 14.609 | 14 | −172.21588 |  | 0.2178 |
| VASP | r2scan+rvv10 | 600 | Sr2Mo2O8 | 14.387 | 8 | −172.25520 | 0.133 | 0.0395 |
| VASP | r2scan+rvv10 | 600 | Sr2Mo2O8 | 14.387 | 44 | −172.25638 | 0.126 | 0.0397 |
| VASP | r2scan+rvv10 (spin) | 500 | Mg4O8 | 9.434 | 8 | −85.56784 |  | 0.1088 |
| VASP | r2scan+rvv10 | 600 | Mg4O8 | 9.289 | 6 | −85.58660 | 0.085 | 0.0065 |
| VASP | r2scan+rvv10 | 600 | Mg4O8 | 9.289 | 22 | −85.58614 | 0.089 | 0.0067 |
| VASP | r2scan+rvv10 (spin) | 500 | Mg1O1 | 9.263 | 16 | −15.89598 |  | 0.0000 |
| VASP | r2scan+rvv10 | 600 | Mg1O1 | 9.173 | 16 | −15.89379 | 0.041 | 0.0000 |
| VASP | r2scan+rvv10 | 600 | Mg1O1 | 9.173 | 47 | −15.89402 | 0.042 | 0.0000 |
| VASP | r2scan+rvv10 (spin) | 500 | Mg12O12 | 9.341 | 7 | −189.66485 |  | 0.0317 |
| VASP | r2scan+rvv10 | 600 | Mg12O12 | 9.227 | 6 | −189.64492 | 0.024 | 0.0032 |
| VASP | r2scan+rvv10 | 600 | Mg12O12 | 9.227 | 14 | −189.64770 | 0.016 | 0.0028 |
| VASP | r2scan+rvv10 (spin) | 500 | Mg8O8 | 9.372 | 8 | −126.07959 |  | 0.0653 |
| VASP | r2scan+rvv10 | 600 | Mg8O8 | 9.251 | 8 | −126.07333 | 0.035 | 0.0068 |
| VASP | r2scan+rvv10 | 600 | Mg8O8 | 9.251 | 21 | −126.07379 | 0.041 | 0.0067 |
| VASP | r2scan+rvv10 (spin) | 500 | Mg4Mo6O16 | 10.943 | 8 | −332.89206 |  | 0.1004 |
| VASP | r2scan+rvv10 | 600 | Mg4Mo6O16 | 10.839 | 6 | −332.90631 | −0.022 | 0.0195 |
| VASP | r2scan+rvv10 | 600 | Mg4Mo6O16 | 10.839 | 12 | −332.90687 | −0.025 | 0.0223 |
| VASP | r2scan+rvv10 (spin) | 500 | Ba2Mg1Mo1O6 | 13.250 | 8 | −149.66868 |  | 0.0777 |
| VASP | r2scan+rvv10 | 600 | Ba2Mg1Mo1O6 | 13.127 | 4 | −149.67306 | 0.003 | 0.0026 |
| VASP | r2scan+rvv10 | 600 | Ba2Mg1Mo1O6 | 13.127 | 16 | −149.68389 | −0.021 | 0.0110 |
| VASP | r2scan+rvv10 (spin) | 500 | Ba3Mg1Mo2O9 | 13.252 | 7 | −234.50887 |  | 0.1179 |
| VASP | r2scan+rvv10 (spin) | 600 | Ba3Mg1Mo2O9 | 13.163 | 7 | −234.53120 | −0.012 | 0.0112 |
| VASP | r2scan+rvv10 | 500 | Ba3Mg1Mo2O9 | 13.163 | 17 | −234.40002 |  | 0.1412 |
| VASP | r2scan+rvv10 (spin) | 500 | Ba3Mg1Mo2O9 | 13.163 | 17 | −234.51709 |  | 0.0404 |
| VASP | r2scan+rvv10 (spin) | 500 | Ba3Mg1Mo2O9 | 13.163 | 17 | −234.40002 |  | 0.1429 |
| VASP | r2scan+rvv10 (spin) | 500 | Ba6Mg2Mo4O18 | 13.163 | 10 | −469.02882 |  | 0.0629 |
| VASP | r2scan+rvv10 (spin) | 500 | Ba6Mg2Mo4O18 | 13.163 | 25 | −468.90596 |  | 0.1633 |
| VASP | r2scan+rvv10 (spin) | 500 | Ba3Mg1Mo2O9 | 13.163 | 24 | −234.51320 |  | 0.0190 |
| VASP | r2scan+rvv10 (spin) | 600 | Ba3Mg1Mo2O9 | 13.163 | 38 | −234.53579 | −0.004 | 0.0461 |
| VASP | r2scan+rvv10 (spin) | 500 | Ba3Sr1Mo4O16 | 16.220 | 10 | −367.44227 |  | 0.1132 |
| VASP | r2scan+rvv10 | 600 | Ba3Sr1Mo4O16 | 15.952 | 7 | −367.50173 | −0.049 | 0.0254 |
| VASP | r2scan+rvv10 | 600 | Ba3Sr1Mo4O16 | 15.952 | 36 | −367.50181 | −0.061 | 0.0257 |
| VASP | r2scan+rvv10 (spin) | 500 | Ba1Mo1O3 | 13.188 | 10 | −84.83557 |  | 0.0000 |
| VASP | r2scan+rvv10 (spin) | 600 | Ba1Mo1O3 | 13.086 | 10 | −84.77803 | 0.096 | 0.0000 |
| VASP | r2scan+rvv10 | 500 | Ba1Mo1O3 | 13.086 | 19 | −84.81414 |  | 0.0000 |
| VASP | r2scan+rvv10 (spin) | 500 | Ba1Mo1O3 | 13.086 | 19 | −84.81413 |  | 0.0000 |
| VASP | r2scan+rvv10 (spin) | 500 | Ba1Mo1O3 | 13.086 | 19 | −84.74367 |  | 0.0000 |
| VASP | r2scan+rvv10 (spin) | 500 | Ba2Mo2O6 | 13.086 | 11 | −169.71261 |  | 0.0000 |
| VASP | r2scan+rvv10 (spin) | 500 | Ba2Mo2O6 | 13.086 | 24 | −169.69037 |  | 0.0000 |
| VASP | r2scan+rvv10 (spin) | 500 | Ba2Mo2O6 | 13.086 | 24 | −169.80916 |  | 0.0000 |
| VASP | r2scan+rvv10 (spin) | 500 | Ba1Mo1O3 | 13.084 | 24 | −84.77354 |  | 0.0000 |
| VASP | r2scan+rvv10 (spin) | 500 | Ba1Mo1O3 | 13.086 | 14 | −84.78711 |  | 0.0000 |
| VASP | r2scan+rvv10 (spin) | 500 | Ba1Mo1O3 | 13.084 | 24 | −84.76940 |  | 0.0000 |
| VASP | r2scan+rvv10 (spin) | 500 | Ba1Mo1O3 | 13.084 | 23 | −84.77605 |  | 0.0000 |
| VASP | r2scan+rvv10 (spin) | 500 | Ba1Mo1O3 | 13.084 | 23 | −84.77604 |  | 0.0000 |
| VASP | r2scan+rvv10 (spin) | 500 | Ba1Mo1O3 | 13.084 | 23 | −84.77490 |  | 0.0000 |
| VASP | r2scan+rvv10 (spin) | 500 | Ba2Mo2O6 | 13.084 | 13 | −169.70686 |  | 0.0000 |
| VASP | r2scan+rvv10 (spin) | 500 | Ba2Mo2O6 | 13.084 | 13 | −169.70173 |  | 0.0000 |
| VASP | r2scan+rvv10 (spin) | 500 | Ba2Mo2O6 | 13.084 | 13 | −169.71607 |  | 0.0000 |
| VASP | r2scan+rvv10 (spin) | 500 | Ba2Mo2O6 | 13.084 | 13 | −169.71349 |  | 0.0000 |
| VASP | r2scan+rvv10 (spin) | 600 | Ba2Mo2O6 | 13.252 | 12 | −169.81773 | −0.062 | 0.0000 |
| VASP | r2scan+rvv10 (spin) | 600 | Ba2Mo2O6 | 13.252 | 48 | −169.78454 | −0.119 | 0.0000 |
| VASP | r2scan+rvv10 (spin) | 600 | Ba2Mo2O6 | 13.219 | 48 | −169.80705 | −0.060 | 0.0000 |
